# An interface by DFT for Os: Os5Pd3

Its self-consistent runs, the preliminary ones and those for corrections included. Energies and band edges depend on the cutoff and k-points, and different programs and functionals share no zero. A gap that is reported also takes in k-points off these meshes
| Program | Functional | Cutoff (eV) | Cell | Å³/atom | k-points | Energy (eV) | Band edges on its mesh (eV) | Pressure (GPa) | Largest force (eV/Å) |
| --- | --- | --- | --- | --- | --- | --- | --- | --- | --- |
| Our DFT code | r2scan | 500 | Os2 | 13.932 | 48 | −22795.27030 |  | 2.249 | 0.0000 |
| Our DFT code | r2scan | 500 | Os2 | 14.013 | 259 | −22795.26429 |  | 0.001 | 0.0000 |
| Our DFT code | r2scan | 500 | Os2 | 14.015 | 488 | −22795.26302 |  | 0.001 | 0.0000 |
| Our DFT code | r2scan | 500 | Al4O6 | 8.496 | 17 | −5590.62027 | 7.3451 14.4793 | 0.036 | 0.0379 |
| Our DFT code | r2scan | 500 | Al4O6 | 8.497 | 17 | −5590.62050 | 7.3448 14.4796 | −0.012 | 0.0003 |
| Our DFT code | r2scan | 500 | Al4O6 | 8.497 | 55 | −5590.62052 | 7.3448 14.4796 | −0.011 | 0.0004 |
| Our DFT code | r2scan | 500 | Al12O18 | 17.283 | 4 | −16767.25252 | 0.1884 5.6657 | 2.206 | 0.0153 |
| Our DFT code | r2scan | 500 | Al12O18 | 17.283 | 5 | −16767.25277 | 0.1884 5.6687 | 2.206 | 0.0153 |
| Our DFT code | r2scan | 500 | Al4O6 | 8.497 | 48 | −5590.62052 | 7.3448 14.4796 | −0.012 | 0.0003 |
| Our DFT code | r2scan | 500 | Os6 | 27.242 | 24 | −68383.23224 |  | −2.876 | 0.0111 |
| Our DFT code | r2scan | 500 | Os6 | 27.242 | 44 | −68383.22584 |  | −2.844 | 0.0296 |
| Our DFT code | r2scan | 500 | Os2 | 14.015 | 396 | −22795.26710 |  | −0.035 | 0.0000 |
| Our DFT code | r2scan | 500 | Os6 | 27.430 | 24 | −68383.19781 |  | −3.775 | 0.0024 |
| Our DFT code | r2scan | 500 | Al12O18Os18 | 15.708 | 8 | −221918.54775 |  | 0.026 | 0.1000 |
| Our DFT code | r2scan | 500 | Al12O18Os18 | 15.708 | 18 | −221918.54546 |  | −0.005 | 0.1506 |
| Our DFT code | r2scan | 500 | Al12O18 | 25.133 | 18 | −16767.25274 | −1.9443 3.5360 | 1.517 | 0.0152 |
| Our DFT code | r2scan | 500 | Os18 | 41.888 | 14 | −205149.56816 |  | −2.446 | 0.0225 |
